# Phonons of S3 in DFT: Tb2H5Cl

Calculated with VASP (r²SCAN+rVV10) and phonopy.

## The displacements

| Run | Atom | Displacement (Å) | Energy above the undisplaced cell (meV) | Restoring force over displacement (eV/Å²) | Electronic steps |
| --- | --- | --- | --- | --- | --- |
| 1 | H 1 | −0.0000 −0.0051 −0.0194 | 0.46 | 2.003 | 9 |
| 2 | H 5 | −0.0000 −0.0051 −0.0194 | 0.87 | 4.687 | 9 |
| 3 | H 13 | −0.0000 −0.0051 −0.0194 | 0.91 | 4.916 | 9 |
| 4 | H 17 | −0.0000 −0.0051 −0.0194 | 0.97 | 4.668 | 9 |
| 5 | H 21 | −0.0000 −0.0051 −0.0194 | 0.31 | 1.389 | 9 |
| 6 | Cl 41 | −0.0000 −0.0051 −0.0194 | 1.31 | 6.952 | 9 |
| 7 | Tb 49 | −0.0000 −0.0051 −0.0194 | 2.38 | 11.640 | 9 |
| 8 | Tb 53 | −0.0000 −0.0051 −0.0194 | 2.08 | 10.483 | 9 |
| 9 | H 1 | 0.0000 0.0051 0.0194 | 0.34 | 1.993 | 9 |
| 10 | H 5 | 0.0000 0.0051 0.0194 | 1.03 | 4.849 | 9 |
| 11 | H 13 | 0.0000 0.0051 0.0194 | 1.09 | 5.121 | 9 |
| 12 | H 17 | 0.0000 0.0051 0.0194 | 0.86 | 4.505 | 9 |
| 13 | H 21 | 0.0000 0.0051 0.0194 | 0.25 | 1.400 | 9 |
| 14 | Cl 41 | 0.0000 0.0051 0.0194 | 1.50 | 7.131 | 9 |
| 15 | Tb 49 | 0.0000 0.0051 0.0194 | 2.32 | 11.881 | 9 |
| 16 | Tb 53 | 0.0000 0.0051 0.0194 | 2.08 | 10.354 | 17 |

## The run that the report quotes

```
DAV:   3    -0.747957650064E+03    0.28191E-01   -0.10838E-01  1816   0.109E+00    0.779E-01
DAV:   4    -0.747964377173E+03   -0.67271E-02   -0.77254E-02  1720   0.562E-01    0.829E-01
DAV:   5    -0.747963922997E+03    0.45418E-03   -0.17600E-03  1800   0.967E-02    0.756E-01
DAV:   6    -0.747961524040E+03    0.23990E-02   -0.21919E-03  1944   0.140E-01    0.310E-01
DAV:   7    -0.747961187168E+03    0.33687E-03   -0.39928E-03  1752   0.117E-01    0.146E-01
DAV:   8    -0.747961199344E+03   -0.12177E-04   -0.21957E-04  1752   0.348E-02    0.136E-01
DAV:   9    -0.747961200260E+03   -0.91550E-06   -0.46658E-06  1312   0.597E-03
   1 F= -.74796120E+03 E0= -.74796120E+03  d E =-.386204E-15
```

```
  FREE ENERGIE OF THE ION-ELECTRON SYSTEM (eV)
  ---------------------------------------------------
  free  energy   TOTEN  =      -747.96120026 eV

  energy  without entropy=     -747.96120026  energy(sigma->0) =     -747.96120026
 POSITION                                       TOTAL-FORCE (eV/Angst)
 -----------------------------------------------------------------------------------
     -1.84542      3.19637     -4.63502        -0.001543      0.002107      0.013016
     -0.00000     -0.00000     -4.63502         0.000000     -0.001937      0.010474
     -0.00000      6.39273     -4.63502         0.000000      0.018580      0.014265
      1.84542      3.19637     -4.63502         0.001543      0.002107      0.013016
      0.00000      2.13091     -3.90428        -0.000000     -0.001931      0.011178
     -1.84542      5.32728     -3.90428         0.001334      0.000320      0.010328
      1.84542      5.32728     -3.90428        -0.001334      0.000320      0.010328
      0.00000      8.52364     -3.90428        -0.000000     -0.002731     -0.000708
     -1.84542      3.19637    -12.42678         0.000024      0.001482      0.001916
     -0.00000      0.00000    -12.42678         0.000000      0.001590      0.001560
      0.00000      6.39273    -12.42678         0.000000      0.001543      0.001924
      1.84542      3.19637    -12.42678        -0.000024      0.001482      0.001916
     -1.84542      1.06546    -13.63716         0.000064     -0.001649     -0.004650
     -0.00000     -2.13091    -13.63716        -0.000000     -0.001483     -0.004591
     -0.00000      4.26182    -13.63716        -0.000000     -0.001562     -0.004592
      1.84542      1.06546    -13.63716        -0.000064     -0.001649     -0.004650
     -1.84542      1.06545    -15.71319         0.000713     -0.000116     -0.000551
     -0.00000     -2.13091    -15.71319         0.000000      0.001170      0.000307
     -0.00000      4.26182    -15.71319         0.000000      0.000426      0.000402
      1.84542      1.06545    -15.71319        -0.000713     -0.000116     -0.000551
     -1.84542      3.19637     -1.59847         0.001529      0.000917     -0.000041
     -0.00000      0.00000     -1.59847         0.000000     -0.000420      0.002780
      0.00000      6.39273     -1.59847        -0.000000     -0.002245     -0.000524
      1.84542      3.19637     -1.59847        -0.001529      0.000917     -0.000041
      0.00000      4.26182     -2.69391         0.000000      0.005028      0.049430
     -1.84542      7.45819     -2.69391        -0.000915      0.000072      0.005478
      1.84542      7.45819     -2.69391         0.000915      0.000072      0.005478
      0.00000     10.65455     -2.69391         0.000000      0.003958      0.004684
      0.00000      4.26182     -0.61787        -0.000000      0.000094     -0.004299
     -1.84542      7.45819     -0.61787        -0.000090     -0.000733     -0.003059
      1.84542      7.45819     -0.61787         0.000090     -0.000733     -0.003059
      0.00000     10.65455     -0.61787        -0.000000      0.000030     -0.003270
      0.00000      2.13091    -11.69605         0.000000      0.000051     -0.002745
     -1.84542      5.32728    -11.69605         0.000069      0.000075     -0.002761
      1.84542      5.32728    -11.69605        -0.000069      0.000075     -0.002761
      0.00000      8.52364    -11.69605        -0.000000     -0.000041     -0.002768
      0.00000      2.13091    -14.73259        -0.000000      0.000200     -0.002136
     -1.84542      5.32727    -14.73259        -0.000003      0.000255     -0.002101
      1.84542      5.32727    -14.73259         0.000003      0.000255     -0.002101
      0.00000      8.52364    -14.73259        -0.000000      0.000184     -0.002206
      0.00000      2.13091     -6.68146         0.000000      0.027496      0.046314
     -1.84542      5.32728     -6.68146         0.017255     -0.005534      0.038347
      1.84542      5.32728     -6.68146        -0.017255     -0.005534      0.038347
      0.00000      8.52364     -6.68146         0.000000      0.001155      0.006693
     -1.84542      3.19637     -9.64960        -0.000150     -0.001686     -0.003400
     -0.00000      0.00000     -9.64960        -0.000000     -0.001701     -0.003592
      0.00000      6.39273     -9.64960        -0.000000     -0.001484     -0.003159
      1.84542      3.19637     -9.64960         0.000150     -0.001686     -0.003400
      0.00000      4.26687     -4.88857        -0.000000     -0.066124     -0.226307
     -1.84542      7.45819     -4.90793        -0.013930      0.014079     -0.023229
      1.84542      7.45819     -4.90793         0.013930      0.014079     -0.023229
      0.00000     10.65455     -4.90793        -0.000000     -0.002748     -0.022256
      0.00000      2.13091     -1.64875        -0.000000     -0.015353      0.008598
     -1.84542      5.32728     -1.64875        -0.014190      0.008586      0.015855
      1.84542      5.32728     -1.64875         0.014190      0.008586      0.015855
      0.00000      8.52364     -1.64875        -0.000000      0.000275     -0.001425
     -1.84542      1.06546    -11.42314         0.000030      0.000862      0.003440
     -0.00000     -2.13091    -11.42314         0.000000      0.000628      0.003442
      0.00000      4.26182    -11.42314         0.000000      0.000578      0.003808
      1.84542      1.06546    -11.42314        -0.000030      0.000862      0.003440
     -1.84542      3.19636    -14.68231         0.000069      0.000011      0.005061
      0.00000     -0.00000    -14.68231        -0.000000     -0.000604      0.006262
      0.00000      6.39273    -14.68231         0.000000     -0.000722      0.005153
      1.84542      3.19636    -14.68231        -0.000069      0.000011      0.005061
 -----------------------------------------------------------------------------------
    total drift:                                0.000000     -0.000056     -0.003773
```

## Frequencies at the wave vectors that the supercell holds, in THz

(0.000, 0.500, 0.000): 2.82 2.86 2.98 3.01 3.11 3.13 3.40 3.79 5.03 5.04 5.17 5.20 5.32 5.32 5.67 5.81 7.04 7.28 9.47 11.90 18.41 18.47 19.14 20.91 21.55 25.15 25.81 26.17 27.70 28.07 28.21 28.32 29.22 29.40 31.16 32.03 34.24 35.03 36.34 37.06 39.11 39.12 40.27 40.43 41.26 41.28 42.60 42.91

Further known sources of error: the electrons' incomplete convergence.
